# Valence photoemission: Ba3Ta4Ga13, polymorph S3 (part 1 of 2)

Ba3Ta4Ga13 is treated as an alloy, with no charges.

An X-ray ejects a valence electron from close to a nucleus, where its orbital is much as in the free atom. So the spectrum is the density of filled states, with each element's s, p, d and f parts weighted by that atomic shell's cross-section: I(E) = Σ (σ/s) × D(E), with s the share that is explained below. The weights fall at different rates as the photons harden, so two photon energies tell the orbitals apart.

The states are from r²SCAN, at a cutoff of 500 eV, on the structure that r²SCAN+rVV10 relaxed, and are repeated in LAK, a meta-GGA of another design, for an error bar. Their energies are Kohn–Sham levels, which put localised bands at too small a binding energy. Spin–orbit splitting, satellites, lifetimes and the angle of emission are left out. Spectra are broadened to 0.6 eV at half height.

A cross-section is for a whole electron, while D(E) counts only the part of each state that lies inside the atoms' spheres. So each cross-section is divided by the share of the free atom's orbital that lies inside the same sphere. That is rough where the share is small, as for a cation's empty outer shells.

Nothing bound by more than 34 eV is shown. The line of Ta 4f is missing too, since that shell is frozen, though it would lie among these bands and could be the tallest.

Ordering of polymorph S3: S3, Cm, 40 atoms, standing for orderings with 100% of the polymorph's weight at 300 K. Taken as metals: Ba3Ta4Ga13, BaGa4, Ta3Ga2, BaGa2.

For reference, BaGa4, Ta3Ga2 and BaGa2 are relaxed in the same way and put through the same calculation. They made up the lowest mixture of competing phases at 0 K in the learned potential of the structure search. DFT may favour another mixture, so a sample that split could hold other phases, with other spectra.

The cross-sections are calculated for free atoms in their ground configurations, in the Hartree–Fock–Slater model, without relativity. For each electron of a shell l they are σ = (4π²αω/3)[l R(l − 1)² + (l + 1) R(l + 1)²]/(2l + 1), with R the radial dipole integral to the continuum. Each orbital is given the cross-section of the element's outermost shell of that kind. Where the filled s or p shell beneath is in the valence too, states within 6 eV of that deep band's peak are given the deep shell's cross-section instead. A d or f part with no such shell in the valence is mostly the neighbours' tails, and gets no weight.

| Shell | Level in the free atom (eV) | Barns per electron at 1.5 keV | Barns per electron at 6 keV | Radius set for the sphere (Å) | Share inside it |
| --- | --- | --- | --- | --- | --- |
| Ga 4s | -11.4 | 585 | 32.7 | 1.22 | 0.576 |
| Ga 4p | -4.9 | 236 | 5.33 | 1.22 | 0.267 |
| Ga 3d | -27.8 | 1440 | 7.24 | 1.22 | 0.994 |
| Ba 6s | -4.5 | 146 | 10.2 | 1.45 | 0.0748 |
| Ba 5s | -36.0 | 1490 | 103 | 1.45 | 0.961 |
| Ba 6p | -2.7 | 70.7 | 3.51 | 1.45 | 0.0259 |
| Ba 5p | -22.9 | 1370 | 68.1 | 1.45 | 0.907 |
| Ba 5d | -4.9 | 552 | 9.43 | 1.45 | 0.538 |
| Ta 6s | -6.4 | 252 | 19.2 | 1.45 | 0.276 |
| Ta 6p | -3.3 | 106 | 7.02 | 1.45 | 0.0776 |
| Ta 5d | -8.0 | 1380 | 42.3 | 1.45 | 0.845 |

## Ba3Ta4Ga13, polymorph S3

In r²SCAN, on a 9×5×2 mesh, the Fermi level is at 7.3389 eV. The settings and the last cycles are below, and then, as a sample of VASP's projections, those of the highest filled band at the first k-point. The atoms are 26 Ga, 6 Ba, 8 Ta, in that order.

```
ENCUT = 500
ISMEAR = 0
SIGMA = 0.1
METAGGA = R2SCAN
LORBIT = 1
RWIGS = 1.22 1.45 1.45

       N       E                     dE             d eps       ncg     rms          rms(c)
DAV:   5    -0.886052532634E+03   -0.67668E-04   -0.72551E-04 22995   0.150E-01    0.447E-01
DAV:   6    -0.886052498885E+03    0.33748E-04   -0.12423E-04 23055   0.487E-02
   1 F= -.88605250E+03 E0= -.88601495E+03  d E =-.750900E-01

band   249 # energy    7.13117730 # occ.  1.99669968
ion      s     py     pz     px    dxy    dyz    dz2    dxz  x2-y2  fy3x2   fxyz   fyz2    fz3   fxz2   fzx2    fx3    tot
    1  0.004  0.000  0.000  0.001  0.000  0.000  0.001  0.000  0.000  0.000  0.000  0.000  0.000  0.000  0.000  0.000  0.006
    2  0.070  0.000  0.003  0.002  0.000  0.000  0.000  0.000  0.001  0.000  0.000  0.000  0.000  0.000  0.000  0.000  0.077
    3  0.009  0.000  0.004  0.001  0.000  0.000  0.000  0.000  0.000  0.000  0.000  0.000  0.000  0.000  0.000  0.000  0.015
    4  0.000  0.000  0.003  0.000  0.000  0.000  0.000  0.000  0.001  0.000  0.000  0.000  0.000  0.000  0.000  0.000  0.005
    5  0.000  0.000  0.000  0.000  0.000  0.000  0.000  0.000  0.000  0.000  0.000  0.000  0.000  0.000  0.000  0.000  0.001
    6  0.002  0.000  0.000  0.001  0.000  0.000  0.000  0.000  0.000  0.000  0.000  0.000  0.000  0.000  0.000  0.000  0.003
    7  0.000  0.000  0.000  0.000  0.000  0.000  0.000  0.000  0.000  0.000  0.000  0.000  0.000  0.000  0.000  0.000  0.001
    8  0.000  0.000  0.000  0.001  0.000  0.000  0.001  0.000  0.000  0.000  0.000  0.000  0.000  0.000  0.000  0.000  0.002
    9  0.023  0.000  0.002  0.003  0.000  0.000  0.000  0.000  0.000  0.000  0.000  0.000  0.000  0.000  0.000  0.000  0.029
   10  0.001  0.000  0.001  0.001  0.000  0.000  0.000  0.000  0.000  0.000  0.000  0.000  0.000  0.000  0.000  0.000  0.003
   11  0.000  0.000  0.004  0.004  0.000  0.000  0.000  0.000  0.000  0.000  0.000  0.000  0.000  0.000  0.000  0.000  0.009
   12  0.037  0.000  0.005  0.007  0.000  0.000  0.001  0.000  0.000  0.000  0.000  0.000  0.000  0.000  0.000  0.000  0.051
   13  0.002  0.000  0.000  0.000  0.000  0.000  0.000  0.000  0.000  0.000  0.000  0.000  0.000  0.000  0.000  0.000  0.003
   14  0.002  0.000  0.004  0.001  0.000  0.000  0.000  0.000  0.000  0.000  0.000  0.000  0.000  0.000  0.000  0.000  0.007
   15  0.009  0.000  0.001  0.001  0.000  0.000  0.001  0.001  0.002  0.000  0.000  0.000  0.000  0.000  0.000  0.000  0.015
   16  0.008  0.000  0.000  0.001  0.000  0.000  0.000  0.000  0.000  0.000  0.000  0.000  0.000  0.000  0.000  0.000  0.009
   17  0.001  0.000  0.001  0.004  0.000  0.000  0.000  0.000  0.000  0.000  0.000  0.000  0.000  0.000  0.000  0.000  0.006
   18  0.022  0.000  0.006  0.005  0.000  0.000  0.000  0.000  0.002  0.000  0.000  0.000  0.000  0.000  0.000  0.000  0.035
   19  0.005  0.000  0.001  0.012  0.000  0.000  0.001  0.000  0.000  0.000  0.000  0.000  0.000  0.000  0.000  0.000  0.019
   20  0.001  0.000  0.005  0.001  0.000  0.000  0.000  0.000  0.001  0.000  0.000  0.000  0.000  0.000  0.000  0.000  0.008
   21  0.001  0.000  0.000  0.000  0.000  0.000  0.000  0.000  0.000  0.000  0.000  0.000  0.000  0.000  0.000  0.000  0.001
   22  0.000  0.000  0.009  0.002  0.000  0.000  0.000  0.000  0.000  0.000  0.000  0.000  0.000  0.000  0.000  0.000  0.012
   23  0.005  0.000  0.000  0.000  0.000  0.000  0.001  0.001  0.001  0.000  0.000  0.000  0.000  0.000  0.000  0.000  0.008
   24  0.002  0.000  0.001  0.002  0.000  0.000  0.000  0.000  0.000  0.000  0.000  0.000  0.000  0.000  0.000  0.000  0.005
   25  0.040  0.000  0.005  0.003  0.000  0.000  0.001  0.000  0.000  0.000  0.000  0.000  0.000  0.000  0.000  0.000  0.049
   26  0.005  0.000  0.007  0.004  0.000  0.000  0.000  0.000  0.000  0.000  0.000  0.000  0.000  0.000  0.000  0.000  0.016
   27  0.000  0.000  0.000  0.000  0.000  0.000  0.001  0.002  0.002  0.000  0.000  0.000  0.000  0.000  0.000  0.000  0.005
   28  0.001  0.000  0.001  0.001  0.000  0.000  0.000  0.000  0.001  0.000  0.000  0.000  0.000  0.000  0.000  0.000  0.005
   29  0.000  0.000  0.000  0.000  0.000  0.000  0.000  0.002  0.001  0.000  0.000  0.000  0.000  0.000  0.000  0.000  0.004
   30  0.000  0.000  0.001  0.001  0.000  0.000  0.001  0.000  0.000  0.000  0.000  0.000  0.000  0.000  0.000  0.000  0.003
   31  0.000  0.000  0.000  0.000  0.000  0.000  0.006  0.001  0.000  0.000  0.000  0.000  0.000  0.000  0.000  0.000  0.007
   32  0.000  0.000  0.000  0.000  0.000  0.000  0.000  0.002  0.000  0.000  0.000  0.000  0.000  0.000  0.001  0.000  0.004
   33  0.000  0.000  0.000  0.000  0.000  0.000  0.007  0.001  0.017  0.000  0.000  0.000  0.000  0.000  0.000  0.000  0.025
   34  0.000  0.000  0.000  0.000  0.000  0.000  0.001  0.001  0.003  0.000  0.000  0.000  0.000  0.000  0.000  0.000  0.005
   35  0.002  0.000  0.000  0.001  0.000  0.000  0.003  0.012  0.009  0.000  0.000  0.000  0.000  0.000  0.000  0.000  0.027
   36  0.002  0.000  0.000  0.001  0.000  0.000  0.000  0.000  0.003  0.000  0.000  0.000  0.000  0.000  0.000  0.000  0.005
   37  0.000  0.000  0.000  0.000  0.000  0.000  0.001  0.001  0.000  0.000  0.000  0.000  0.000  0.000  0.000  0.000  0.003
   38  0.001  0.000  0.000  0.000  0.000  0.000  0.003  0.008  0.000  0.000  0.000  0.000  0.000  0.000  0.000  0.000  0.013
   39  0.001  0.000  0.000  0.001  0.000  0.000  0.000  0.004  0.000  0.000  0.000  0.000  0.000  0.000  0.000  0.000  0.006
   40  0.000  0.000  0.001  0.000  0.000  0.000  0.002  0.000  0.000  0.000  0.000  0.000  0.000  0.000  0.000  0.000  0.004
tot    0.259  0.000  0.064  0.062  0.000  0.000  0.035  0.039  0.046  0.000  0.000  0.000  0.003  0.001  0.002  0.002  0.513
```

In LAK, on a 9×5×2 mesh, the Fermi level is at 7.6317 eV. The settings and the last cycles are below, and then, as a sample of VASP's projections, those of the highest filled band at the first k-point. The atoms are 26 Ga, 6 Ba, 8 Ta, in that order.

```
ENCUT = 500
ISMEAR = 0
SIGMA = 0.1
METAGGA = LAK
LORBIT = 1
RWIGS = 1.22 1.45 1.45

       N       E                     dE             d eps       ncg     rms          rms(c)
DAV:   9     0.915566516983E+03   -0.28738E-03   -0.40713E-04 30360   0.762E-02    0.472E-01
DAV:  10     0.915566489722E+03   -0.27261E-04   -0.74408E-05 24120   0.279E-02
   1 F= 0.91556649E+03 E0= 0.91560288E+03  d E =-.727710E-01

band   249 # energy    7.50386586 # occ.  1.92938563
ion      s     py     pz     px    dxy    dyz    dz2    dxz  x2-y2  fy3x2   fxyz   fyz2    fz3   fxz2   fzx2    fx3    tot
    1  0.005  0.000  0.001  0.001  0.000  0.000  0.001  0.000  0.000  0.000  0.000  0.000  0.000  0.000  0.000  0.000  0.008
    2  0.074  0.000  0.002  0.001  0.000  0.000  0.000  0.000  0.001  0.000  0.000  0.000  0.000  0.000  0.000  0.000  0.078
    3  0.007  0.000  0.007  0.001  0.000  0.000  0.000  0.000  0.000  0.000  0.000  0.000  0.000  0.000  0.000  0.000  0.015
    4  0.000  0.000  0.004  0.000  0.000  0.000  0.001  0.000  0.001  0.000  0.000  0.000  0.000  0.000  0.000  0.000  0.006
    5  0.000  0.000  0.000  0.001  0.000  0.000  0.000  0.000  0.000  0.000  0.000  0.000  0.000  0.000  0.000  0.000  0.001
    6  0.002  0.000  0.001  0.001  0.000  0.000  0.000  0.000  0.000  0.000  0.000  0.000  0.000  0.000  0.000  0.000  0.005
    7  0.003  0.000  0.002  0.000  0.000  0.000  0.000  0.000  0.000  0.000  0.000  0.000  0.000  0.000  0.000  0.000  0.005
    8  0.002  0.000  0.000  0.002  0.000  0.000  0.001  0.000  0.000  0.000  0.000  0.000  0.000  0.000  0.000  0.000  0.006
    9  0.012  0.000  0.002  0.003  0.000  0.000  0.000  0.000  0.000  0.000  0.000  0.000  0.000  0.000  0.000  0.000  0.017
   10  0.000  0.000  0.000  0.000  0.000  0.000  0.000  0.000  0.000  0.000  0.000  0.000  0.000  0.000  0.000  0.000  0.001
   11  0.000  0.000  0.005  0.003  0.000  0.000  0.000  0.000  0.000  0.000  0.000  0.000  0.000  0.000  0.000  0.000  0.009
   12  0.043  0.000  0.004  0.002  0.000  0.000  0.002  0.000  0.000  0.000  0.000  0.000  0.000  0.000  0.000  0.000  0.051
   13  0.002  0.000  0.001  0.002  0.000  0.000  0.000  0.000  0.000  0.000  0.000  0.000  0.000  0.000  0.000  0.000  0.005
   14  0.001  0.000  0.007  0.001  0.000  0.000  0.000  0.000  0.000  0.000  0.000  0.000  0.000  0.000  0.000  0.000  0.009
   15  0.008  0.000  0.002  0.000  0.000  0.000  0.001  0.000  0.001  0.000  0.000  0.000  0.000  0.000  0.000  0.000  0.013
   16  0.001  0.000  0.000  0.000  0.000  0.000  0.001  0.000  0.000  0.000  0.000  0.000  0.000  0.000  0.000  0.000  0.003
   17  0.000  0.000  0.000  0.001  0.000  0.000  0.000  0.000  0.000  0.000  0.000  0.000  0.000  0.000  0.000  0.000  0.002
   18  0.028  0.000  0.008  0.011  0.000  0.000  0.000  0.000  0.001  0.000  0.000  0.000  0.000  0.000  0.000  0.000  0.049
   19  0.003  0.000  0.001  0.006  0.000  0.000  0.001  0.000  0.000  0.000  0.000  0.000  0.000  0.000  0.000  0.000  0.010
   20  0.001  0.000  0.005  0.000  0.000  0.000  0.001  0.000  0.000  0.000  0.000  0.000  0.000  0.000  0.000  0.000  0.008
   21  0.001  0.000  0.000  0.001  0.000  0.000  0.000  0.000  0.001  0.000  0.000  0.000  0.000  0.000  0.000  0.000  0.003
   22  0.000  0.000  0.008  0.000  0.000  0.000  0.001  0.000  0.000  0.000  0.000  0.000  0.000  0.000  0.000  0.000  0.010
   23  0.003  0.000  0.000  0.000  0.000  0.000  0.000  0.000  0.001  0.000  0.000  0.000  0.000  0.000  0.000  0.000  0.004
   24  0.001  0.000  0.000  0.003  0.000  0.000  0.000  0.000  0.000  0.000  0.000  0.000  0.000  0.000  0.000  0.000  0.004
   25  0.044  0.000  0.007  0.000  0.000  0.000  0.001  0.000  0.001  0.000  0.000  0.000  0.000  0.000  0.000  0.000  0.054
   26  0.002  0.000  0.011  0.004  0.000  0.000  0.000  0.000  0.000  0.000  0.000  0.000  0.000  0.000  0.000  0.000  0.017
   27  0.000  0.000  0.000  0.001  0.000  0.000  0.000  0.001  0.002  0.000  0.000  0.000  0.000  0.000  0.000  0.001  0.005
   28  0.000  0.000  0.000  0.002  0.000  0.000  0.000  0.000  0.001  0.000  0.000  0.000  0.000  0.001  0.000  0.000  0.004
   29  0.000  0.000  0.000  0.000  0.000  0.000  0.001  0.002  0.001  0.000  0.000  0.000  0.000  0.000  0.000  0.000  0.004
   30  0.000  0.000  0.000  0.001  0.000  0.000  0.000  0.000  0.002  0.000  0.000  0.000  0.000  0.001  0.000  0.000  0.004
   31  0.000  0.000  0.000  0.000  0.000  0.000  0.006  0.000  0.000  0.000  0.000  0.000  0.000  0.000  0.000  0.000  0.007
   32  0.000  0.000  0.000  0.002  0.000  0.000  0.001  0.001  0.000  0.000  0.000  0.000  0.000  0.000  0.001  0.000  0.006
   33  0.001  0.000  0.000  0.000  0.000  0.000  0.006  0.000  0.012  0.000  0.000  0.000  0.000  0.000  0.000  0.000  0.019
   34  0.000  0.000  0.000  0.000  0.000  0.000  0.000  0.002  0.006  0.000  0.000  0.000  0.000  0.000  0.000  0.000  0.010
   35  0.001  0.000  0.000  0.001  0.000  0.000  0.005  0.002  0.004  0.000  0.000  0.000  0.000  0.000  0.000  0.000  0.014
   36  0.001  0.000  0.000  0.000  0.000  0.000  0.000  0.000  0.004  0.000  0.000  0.000  0.000  0.000  0.000  0.000  0.005
   37  0.000  0.000  0.000  0.000  0.000  0.000  0.002  0.001  0.000  0.000  0.000  0.000  0.000  0.000  0.000  0.000  0.004
   38  0.001  0.000  0.000  0.000  0.000  0.000  0.003  0.014  0.000  0.000  0.000  0.000  0.000  0.000  0.000  0.000  0.018
   39  0.000  0.000  0.000  0.001  0.000  0.000  0.002  0.003  0.000  0.000  0.000  0.000  0.000  0.000  0.000  0.000  0.007
   40  0.000  0.000  0.001  0.000  0.000  0.000  0.000  0.000  0.000  0.000  0.000  0.000  0.000  0.000  0.000  0.000  0.002
tot    0.249  0.000  0.081  0.051  0.000  0.000  0.039  0.029  0.043  0.000  0.000  0.000  0.003  0.002  0.002  0.002  0.501
```

The filled states of r²SCAN, per eV and atom, summed from VASP's projections with a Gaussian of standard deviation 0.15 eV, and the two spectra in barns per eV and atom, are below. Rows with next to no filled states are left out.

| Binding energy (eV) | Ga s | Ga p | Ga d | Ba s | Ba p | Ba d | Ta s | Ta p | Ta d | At 1.5 keV | At 6 keV |
| --- | --- | --- | --- | --- | --- | --- | --- | --- | --- | --- | --- |
| -0.4 | 0.000 | 0.000 | 0.000 | 0.000 | 0.000 | 0.000 | 0.000 | 0.000 | 0.001 | 17.5 | 0.535 |
| -0.2 | 0.001 | 0.005 | 0.001 | 0.000 | 0.000 | 0.002 | 0.000 | 0.001 | 0.012 | 61.9 | 1.9 |
| 0.0 | 0.005 | 0.024 | 0.004 | 0.000 | 0.001 | 0.007 | 0.001 | 0.003 | 0.054 | 142 | 4.35 |
| 0.2 | 0.010 | 0.049 | 0.007 | 0.000 | 0.003 | 0.012 | 0.002 | 0.006 | 0.102 | 225 | 6.89 |
| 0.4 | 0.011 | 0.066 | 0.008 | 0.000 | 0.004 | 0.014 | 0.002 | 0.007 | 0.106 | 274 | 8.39 |
| 0.6 | 0.010 | 0.073 | 0.007 | 0.000 | 0.005 | 0.014 | 0.002 | 0.007 | 0.096 | 302 | 9.24 |
| 0.8 | 0.011 | 0.088 | 0.008 | 0.001 | 0.005 | 0.014 | 0.002 | 0.010 | 0.111 | 342 | 10.5 |
| 1.0 | 0.013 | 0.102 | 0.009 | 0.001 | 0.006 | 0.014 | 0.003 | 0.014 | 0.146 | 395 | 12.3 |
| 1.2 | 0.013 | 0.106 | 0.009 | 0.001 | 0.006 | 0.013 | 0.004 | 0.016 | 0.169 | 437 | 13.7 |
| 1.4 | 0.013 | 0.107 | 0.008 | 0.001 | 0.006 | 0.012 | 0.004 | 0.016 | 0.176 | 454 | 14.3 |
| 1.6 | 0.013 | 0.114 | 0.008 | 0.001 | 0.007 | 0.010 | 0.004 | 0.017 | 0.165 | 451 | 14.3 |
| 1.8 | 0.015 | 0.120 | 0.008 | 0.002 | 0.007 | 0.010 | 0.005 | 0.018 | 0.152 | 436 | 14 |
| 2.0 | 0.016 | 0.110 | 0.007 | 0.002 | 0.006 | 0.007 | 0.005 | 0.017 | 0.144 | 411 | 13.3 |
| 2.2 | 0.015 | 0.096 | 0.006 | 0.002 | 0.005 | 0.006 | 0.005 | 0.017 | 0.133 | 376 | 12.3 |
| 2.4 | 0.018 | 0.091 | 0.006 | 0.002 | 0.003 | 0.005 | 0.005 | 0.016 | 0.116 | 337 | 11.1 |
| 2.6 | 0.019 | 0.082 | 0.005 | 0.001 | 0.003 | 0.004 | 0.005 | 0.013 | 0.095 | 296 | 9.88 |
| 2.8 | 0.020 | 0.067 | 0.004 | 0.001 | 0.003 | 0.003 | 0.006 | 0.011 | 0.083 | 260 | 8.79 |
| 3.0 | 0.021 | 0.059 | 0.004 | 0.001 | 0.002 | 0.002 | 0.007 | 0.009 | 0.074 | 232 | 8.01 |
| 3.2 | 0.024 | 0.050 | 0.004 | 0.001 | 0.002 | 0.002 | 0.009 | 0.008 | 0.065 | 212 | 7.55 |
| 3.4 | 0.031 | 0.045 | 0.004 | 0.001 | 0.002 | 0.002 | 0.011 | 0.007 | 0.058 | 200 | 7.36 |
| 3.6 | 0.033 | 0.042 | 0.004 | 0.000 | 0.002 | 0.001 | 0.013 | 0.007 | 0.054 | 192 | 7.28 |
| 3.8 | 0.035 | 0.039 | 0.003 | 0.000 | 0.002 | 0.001 | 0.016 | 0.007 | 0.049 | 182 | 7.12 |
| 4.0 | 0.038 | 0.037 | 0.003 | 0.000 | 0.002 | 0.001 | 0.016 | 0.007 | 0.040 | 167 | 6.71 |
| 4.2 | 0.038 | 0.031 | 0.003 | 0.000 | 0.002 | 0.001 | 0.013 | 0.005 | 0.029 | 147 | 6.07 |
| 4.4 | 0.041 | 0.025 | 0.003 | 0.000 | 0.002 | 0.001 | 0.010 | 0.004 | 0.021 | 132 | 5.6 |
| 4.6 | 0.043 | 0.024 | 0.003 | 0.000 | 0.002 | 0.001 | 0.011 | 0.004 | 0.020 | 131 | 5.65 |
| 4.8 | 0.052 | 0.025 | 0.003 | 0.000 | 0.002 | 0.001 | 0.013 | 0.004 | 0.024 | 137 | 6.04 |
| 5.0 | 0.059 | 0.024 | 0.003 | 0.000 | 0.002 | 0.001 | 0.012 | 0.004 | 0.021 | 142 | 6.35 |
| 5.2 | 0.066 | 0.024 | 0.003 | 0.000 | 0.003 | 0.001 | 0.010 | 0.003 | 0.017 | 142 | 6.46 |
| 5.4 | 0.070 | 0.024 | 0.003 | 0.000 | 0.003 | 0.002 | 0.009 | 0.003 | 0.014 | 140 | 6.44 |
| 5.6 | 0.071 | 0.020 | 0.003 | 0.000 | 0.003 | 0.001 | 0.007 | 0.003 | 0.012 | 137 | 6.37 |
| 5.8 | 0.077 | 0.018 | 0.003 | 0.000 | 0.003 | 0.001 | 0.005 | 0.003 | 0.012 | 133 | 6.28 |
| 6.0 | 0.072 | 0.016 | 0.002 | 0.000 | 0.003 | 0.001 | 0.004 | 0.003 | 0.012 | 130 | 6.16 |
| 6.2 | 0.067 | 0.013 | 0.002 | 0.000 | 0.003 | 0.001 | 0.004 | 0.003 | 0.012 | 134 | 6.36 |
| 6.4 | 0.089 | 0.015 | 0.003 | 0.000 | 0.004 | 0.001 | 0.006 | 0.004 | 0.015 | 145 | 6.96 |
| 6.6 | 0.096 | 0.015 | 0.003 | 0.001 | 0.005 | 0.001 | 0.006 | 0.004 | 0.015 | 147 | 7.08 |
| 6.8 | 0.069 | 0.011 | 0.002 | 0.000 | 0.003 | 0.001 | 0.004 | 0.003 | 0.011 | 135 | 6.53 |
| 7.0 | 0.071 | 0.011 | 0.002 | 0.000 | 0.003 | 0.001 | 0.004 | 0.004 | 0.011 | 127 | 6.23 |
| 7.2 | 0.082 | 0.011 | 0.003 | 0.000 | 0.004 | 0.001 | 0.003 | 0.004 | 0.010 | 130 | 6.4 |
| 7.4 | 0.083 | 0.010 | 0.002 | 0.000 | 0.004 | 0.001 | 0.004 | 0.005 | 0.010 | 133 | 6.63 |
| 7.6 | 0.084 | 0.010 | 0.002 | 0.000 | 0.005 | 0.001 | 0.005 | 0.005 | 0.010 | 134 | 6.7 |
| 7.8 | 0.084 | 0.010 | 0.002 | 0.000 | 0.006 | 0.001 | 0.005 | 0.005 | 0.007 | 131 | 6.63 |
| 8.0 | 0.082 | 0.009 | 0.002 | 0.000 | 0.006 | 0.001 | 0.005 | 0.004 | 0.005 | 126 | 6.5 |
| 8.2 | 0.087 | 0.009 | 0.002 | 0.000 | 0.006 | 0.001 | 0.006 | 0.004 | 0.004 | 120 | 6.25 |
| 8.4 | 0.074 | 0.008 | 0.002 | 0.000 | 0.005 | 0.000 | 0.006 | 0.004 | 0.003 | 108 | 5.67 |
| 8.6 | 0.059 | 0.006 | 0.001 | 0.000 | 0.004 | 0.000 | 0.006 | 0.003 | 0.002 | 93.2 | 4.94 |
| 8.8 | 0.056 | 0.005 | 0.001 | 0.000 | 0.004 | 0.000 | 0.007 | 0.003 | 0.002 | 82.5 | 4.41 |
| 9.0 | 0.048 | 0.004 | 0.001 | 0.000 | 0.004 | 0.000 | 0.006 | 0.002 | 0.001 | 76.8 | 4.14 |
| 9.2 | 0.053 | 0.004 | 0.001 | 0.000 | 0.005 | 0.000 | 0.006 | 0.002 | 0.001 | 75.3 | 4.08 |
| 9.4 | 0.056 | 0.004 | 0.001 | 0.000 | 0.005 | 0.000 | 0.006 | 0.002 | 0.001 | 71.3 | 3.87 |
| 9.6 | 0.044 | 0.004 | 0.001 | 0.000 | 0.003 | 0.000 | 0.005 | 0.001 | 0.001 | 58.5 | 3.19 |
| 9.8 | 0.024 | 0.002 | 0.000 | 0.000 | 0.002 | 0.000 | 0.004 | 0.001 | 0.000 | 42.8 | 2.35 |
| 10.0 | 0.019 | 0.002 | 0.000 | 0.000 | 0.001 | 0.000 | 0.004 | 0.001 | 0.000 | 33.7 | 1.87 |
| 10.2 | 0.023 | 0.002 | 0.000 | 0.000 | 0.002 | 0.000 | 0.005 | 0.001 | 0.000 | 30.3 | 1.7 |
| 10.4 | 0.017 | 0.001 | 0.000 | 0.000 | 0.001 | 0.000 | 0.004 | 0.001 | 0.000 | 26.2 | 1.47 |
| 10.6 | 0.013 | 0.001 | 0.000 | 0.000 | 0.001 | 0.000 | 0.003 | 0.000 | 0.000 | 21.9 | 1.23 |
| 10.8 | 0.014 | 0.001 | 0.000 | 0.000 | 0.001 | 0.000 | 0.003 | 0.000 | 0.000 | 19.2 | 1.08 |
| 11.0 | 0.013 | 0.001 | 0.000 | 0.000 | 0.001 | 0.000 | 0.003 | 0.000 | 0.000 | 15.8 | 0.893 |
| 11.2 | 0.007 | 0.000 | 0.000 | 0.000 | 0.000 | 0.000 | 0.002 | 0.000 | 0.000 | 9.89 | 0.561 |
| 11.4 | 0.001 | 0.000 | 0.000 | 0.000 | 0.000 | 0.000 | 0.000 | 0.000 | 0.000 | 4.11 | 0.234 |
| 12.8 | 0.000 | 0.000 | 0.000 | 0.000 | 0.001 | 0.000 | 0.000 | 0.000 | 0.000 | 44.9 | 2.17 |
| 13.0 | 0.000 | 0.000 | 0.001 | 0.000 | 0.032 | 0.000 | 0.000 | 0.000 | 0.000 | 206 | 9.98 |
| 13.2 | 0.001 | 0.001 | 0.008 | 0.000 | 0.274 | 0.000 | 0.000 | 0.000 | 0.000 | 591 | 28.6 |
| 13.4 | 0.004 | 0.002 | 0.022 | 0.000 | 0.797 | 0.000 | 0.000 | 0.000 | 0.000 | 1100 | 53.4 |
| 13.6 | 0.007 | 0.002 | 0.028 | 0.000 | 1.132 | 0.000 | 0.000 | 0.000 | 0.000 | 1390 | 67.3 |
| 13.8 | 0.008 | 0.002 | 0.021 | 0.000 | 0.920 | 0.000 | 0.000 | 0.000 | 0.000 | 1180 | 57.4 |
| 14.0 | 0.003 | 0.001 | 0.007 | 0.000 | 0.321 | 0.000 | 0.000 | 0.000 | 0.000 | 682 | 32.4 |
| 14.2 | 0.000 | 0.000 | 0.002 | 0.000 | 0.038 | 0.000 | 0.000 | 0.000 | 0.000 | 405 | 12.5 |
| 14.4 | 0.000 | 0.000 | 0.061 | 0.000 | 0.001 | 0.000 | 0.000 | 0.000 | 0.000 | 1030 | 7.58 |
| 14.6 | 0.000 | 0.000 | 1.152 | 0.000 | 0.002 | 0.000 | 0.000 | 0.000 | 0.000 | 3410 | 17.8 |
| 14.8 | 0.001 | 0.000 | 5.408 | 0.000 | 0.009 | 0.000 | 0.001 | 0.001 | 0.002 | 7390 | 38.1 |
| 15.0 | 0.002 | 0.001 | 8.965 | 0.000 | 0.016 | 0.000 | 0.001 | 0.001 | 0.002 | 10600 | 54.7 |
| 15.2 | 0.004 | 0.001 | 8.923 | 0.000 | 0.017 | 0.000 | 0.000 | 0.001 | 0.001 | 10600 | 54.8 |
| 15.4 | 0.003 | 0.001 | 5.392 | 0.000 | 0.010 | 0.000 | 0.000 | 0.001 | 0.001 | 7520 | 38.8 |
| 15.6 | 0.001 | 0.000 | 1.538 | 0.000 | 0.002 | 0.000 | 0.000 | 0.000 | 0.001 | 3650 | 18.8 |
| 15.8 | 0.000 | 0.000 | 0.183 | 0.000 | 0.000 | 0.000 | 0.000 | 0.000 | 0.000 | 1180 | 6.07 |
| 16.0 | 0.000 | 0.000 | 0.006 | 0.000 | 0.000 | 0.000 | 0.000 | 0.000 | 0.000 | 245 | 1.26 |
| 28.0 | 0.000 | 0.000 | 0.000 | 0.003 | 0.000 | 0.000 | 0.000 | 0.000 | 0.000 | 58.4 | 4.05 |
| 28.2 | 0.000 | 0.000 | 0.000 | 0.069 | 0.000 | 0.000 | 0.000 | 0.000 | 0.000 | 192 | 13.4 |
| 28.4 | 0.000 | 0.000 | 0.000 | 0.300 | 0.000 | 0.000 | 0.000 | 0.000 | 0.000 | 385 | 26.7 |
| 28.6 | 0.000 | 0.000 | 0.000 | 0.375 | 0.000 | 0.000 | 0.000 | 0.000 | 0.000 | 513 | 35.6 |
| 28.8 | 0.000 | 0.000 | 0.000 | 0.401 | 0.000 | 0.000 | 0.000 | 0.000 | 0.000 | 485 | 33.7 |
| 29.0 | 0.000 | 0.000 | 0.000 | 0.198 | 0.000 | 0.000 | 0.000 | 0.000 | 0.000 | 314 | 21.8 |
| 29.2 | 0.000 | 0.000 | 0.000 | 0.020 | 0.000 | 0.000 | 0.000 | 0.000 | 0.000 | 126 | 8.74 |

The peaks at 1.5 keV are below. A peak's place in LAK is the energy that has the same share of the electrons above it.

| Phase | Binding energy (eV) | In LAK (eV) | Height (b/eV per atom) | Made of |
| --- | --- | --- | --- | --- |
| S3 | 1.5 ± 0.1 | 1.6 | 454 | Ta d 60%, Ga p 22% |
| S3 | 13.6 ± 0.1 | 13.7 | 1390 | Ba p 97% |
| S3 | 15.1 ± 0.1 | 15.2 | 11100 | Ga d 100% |
| S3 | 28.7 ± 0.1 | 28.8 | 520 | Ba s 100% |

## BaGa4, a competing phase

In r²SCAN, on a 9×9×7 mesh, the Fermi level is at 6.8626 eV. The settings and the last cycles are below, and then, as a sample of VASP's projections, those of the highest filled band at the first k-point. The atoms are 4 Ga, 1 Ba, in that order.

```
ENCUT = 500
ISMEAR = 0
SIGMA = 0.1
METAGGA = R2SCAN
LORBIT = 1
RWIGS = 1.22 1.45

       N       E                     dE             d eps       ncg     rms          rms(c)
DAV:  17    -0.760944447037E+02    0.10578E-04   -0.20983E-06  8848   0.285E-02    0.164E-02
DAV:  18    -0.760944457512E+02   -0.10474E-05   -0.61515E-07  8708   0.249E-02
   1 F= -.76094446E+02 E0= -.76091095E+02  d E =-.670224E-02

band    31 # energy    6.58683653 # occ.  1.99990373
ion      s     py     pz     px    dxy    dyz    dz2    dxz  x2-y2  fy3x2   fxyz   fyz2    fz3   fxz2   fzx2    fx3    tot
    1  0.000  0.000  0.000  0.000  0.000  0.000  0.000  0.000  0.014  0.000  0.000  0.000  0.000  0.000  0.000  0.000  0.014
    2  0.000  0.000  0.060  0.000  0.000  0.000  0.000  0.000  0.000  0.000  0.000  0.000  0.000  0.000  0.000  0.000  0.061
    3  0.000  0.000  0.060  0.000  0.000  0.000  0.000  0.000  0.000  0.000  0.000  0.000  0.000  0.000  0.000  0.000  0.061
    4  0.000  0.000  0.000  0.000  0.000  0.000  0.000  0.000  0.014  0.000  0.000  0.000  0.000  0.000  0.000  0.000  0.014
    5  0.000  0.000  0.000  0.000  0.000  0.000  0.000  0.000  0.145  0.000  0.000  0.000  0.000  0.000  0.000  0.000  0.145
tot    0.000  0.000  0.121  0.000  0.000  0.000  0.000  0.000  0.172  0.000  0.000  0.000  0.001  0.000  0.000  0.000  0.294
```

In LAK, on a 9×9×7 mesh, the Fermi level is at 7.1619 eV. The settings and the last cycles are below, and then, as a sample of VASP's projections, those of the highest filled band at the first k-point. The atoms are 4 Ga, 1 Ba, in that order.

```
ENCUT = 500
ISMEAR = 0
SIGMA = 0.1
METAGGA = LAK
LORBIT = 1
RWIGS = 1.22 1.45

       N       E                     dE             d eps       ncg     rms          rms(c)
DAV:  23     0.876285338711E+02    0.12704E-04   -0.33704E-07  7598   0.876E-03    0.418E-04
DAV:  24     0.876285312432E+02   -0.26279E-05   -0.29843E-07  7472   0.750E-03
   1 F= 0.87628531E+02 E0= 0.87631306E+02  d E =-.555036E-02

band    31 # energy    6.84980130 # occ.  1.99998983
ion      s     py     pz     px    dxy    dyz    dz2    dxz  x2-y2  fy3x2   fxyz   fyz2    fz3   fxz2   fzx2    fx3    tot
    1  0.000  0.000  0.000  0.000  0.000  0.000  0.000  0.000  0.014  0.000  0.000  0.000  0.000  0.000  0.000  0.000  0.014
    2  0.000  0.000  0.059  0.000  0.000  0.000  0.000  0.000  0.000  0.000  0.000  0.000  0.000  0.000  0.000  0.000  0.059
    3  0.000  0.000  0.059  0.000  0.000  0.000  0.000  0.000  0.000  0.000  0.000  0.000  0.000  0.000  0.000  0.000  0.059
    4  0.000  0.000  0.000  0.000  0.000  0.000  0.000  0.000  0.014  0.000  0.000  0.000  0.000  0.000  0.000  0.000  0.014
    5  0.000  0.000  0.000  0.000  0.000  0.000  0.000  0.000  0.144  0.000  0.000  0.000  0.000  0.000  0.000  0.000  0.144
tot    0.000  0.000  0.117  0.000  0.000  0.000  0.000  0.000  0.172  0.000  0.000  0.000  0.001  0.000  0.000  0.000  0.291
```
